# Optical properties: TlAgAs3AuO9, polymorph S49

The nominal charges in TlAgAs3AuO9 are Tl +1, Ag +1, As +5, Au +1 and O -2.

Optical properties of TlAgAs3AuO9 in polymorph S49
Structure: S49 (C2/m), 60 atoms
Method: independent electrons in r²SCAN+rVV10, shifted by 0.74 eV to HSE06's gap
Left out: excitons, local fields (not in the ±; a field response has them), transitions that need a phonon, spin–orbit coupling in the spectrum, bands over 25 eV up
Not converged: absorption just above the edge, and so its onset and a film's efficiency


VASP, diagonal of the static dielectric tensor before the shift (principal values and birefringence use the whole tensor)
     E(ev)        X           Y           Z
    0.000000    5.408272    4.445837    4.647712

VASP, HSE06's levels at the band edges (eV)
 k-point     2 :       0.5000    0.0000    0.0000
  band No.  band energies     occupation
    303       2.3859      2.00000
    304       2.9524      2.00000
    305       5.8956      0.00000
    306       6.0451      0.00000
 k-point     1 :       0.0000    0.0000    0.0000
  band No.  band energies     occupation
    303       2.5772      2.00000
    304       2.8477      2.00000
    305       5.1004      0.00000
    306       5.8379      0.00000

Direct transitions in r²SCAN+rVV10, with oscillator strengths f along x, y, z
lowest: 1.472 eV at (0, 0, 0.5), (Au d 57%, O p 18% and Ag d 11%) → (As s 25%, O s 23%, O p 19% and Au d 13%), f = 0.0000, 0.0000, 0.0000
lowest with f ≥ 0.05: 1.547 eV at (0, 0, 0.5), (Au d 57%, O p 18% and Ag d 11%) → (Tl p 35%, O p 26% and Ag s 14%), f = 0.0865, 0.0000, 0.0018

First and highest prominent peaks of the mean ε₂ below 12 eV
3.32 eV: 1.45, Au d → Tl p 9%
6.74 eV: 4.08, O p → O p 16% and Au d → O p 9%

Colour of daylight after 10 µm (CIELAB)
after the shift: L* 86, a* 16, b* 110
with no shift: L* 1, a* 10, b* 2

Values (± is the change between k-meshes, and at least the last digit)
Gap in r²SCAN+rVV10 (eV): 1.41
Gap in HSE06 (eV): 2.15 ± 0.01
Least direct gap after the shift (eV): 2.21 ± 0.01
Gap in HSE06 with r²SCAN's spin–orbit change (eV): 2.05 ± 0.01
Mean electronic permittivity after the shift: 4.43 ± 0.03
Most that the missing bands could add to it, by the sum rule: 1.01
Mean permittivity with no shift: 4.83
Mean index at 589 nm: 2.218 ± 0.011
Birefringence at 589 nm without local fields: 0.289 ± 0.001
Energy at which absorption first reaches 1 per µm (eV): 2.66 ± 0.09
Absorption 0.5 eV above the least direct gap (1/µm): 2.2 ± 1.8
Exciton's radius in the hydrogen model (Å): 4.4 (under the model's least radius, 8; binding: no value)
Ideal solar efficiency of a 500 nm film (%): 8.6 ± 2.3
Solar limit of a perfect absorber with the same gap (%): 19.7 ± 0.1



Wall time and hardware
Rough PBE steps, only to start the orbitals (for the spectrum), in VASP at 600 eV, 60 atoms of S49 (C2/m), 8 k-points, 358 bands: 722 s on 16 CPU cores (AMD EPYC)
r²SCAN+rVV10, self-consistent (for the spectrum), in VASP at 600 eV, 60 atoms of S49 (C2/m), 8 k-points, 358 bands: 1103 s on 16 CPU cores (AMD EPYC)
r²SCAN+rVV10, dielectric function at the held density (for the spectrum), in VASP at 600 eV, 60 atoms of S49 (C2/m), 2 k-points, 536 bands: 286 s on 16 CPU cores (AMD EPYC)
r²SCAN+rVV10, dielectric function at the held density (for the spectrum), in VASP at 600 eV, 60 atoms of S49 (C2/m), 6 k-points, 544 bands: 1117 s on 16 CPU cores (AMD EPYC)
r²SCAN+rVV10, dipoles at single k-points at the held density (for the spectrum), in VASP at 600 eV, 60 atoms of S49 (C2/m), 4 k-points, 368 bands: 1292 s on 16 CPU cores (AMD EPYC)
Rough PBE steps, only to start the orbitals (for HSE06's gap), in VASP at 500 eV, 60 atoms of S49 (C2/m), 6 k-points, 360 bands: 480 s on 60 CPU cores (AMD EPYC)
r²SCAN, self-consistent (for HSE06's gap), in VASP at 500 eV, 60 atoms of S49 (C2/m), 6 k-points, 360 bands: 556 s on 60 CPU cores (AMD EPYC)
r²SCAN, continued with the band edges' points (for HSE06's gap), in VASP at 500 eV, 60 atoms of S49 (C2/m), 7 k-points, 360 bands: 565 s on 60 CPU cores (AMD EPYC)
HSE06, self-consistent from converged r²SCAN orbitals (for HSE06's gap), in VASP at 500 eV, 60 atoms of S49 (C2/m), 7 k-points, 330 bands: 12156 s on 60 CPU cores (AMD EPYC)
Rough PBE steps, only to start the orbitals (for the error bar of HSE06's gap), in VASP at 500 eV, 60 atoms of S49 (C2/m), 3 k-points, 360 bands: 189 s on 16 CPU cores (AMD EPYC)
r²SCAN, self-consistent (for the error bar of HSE06's gap), in VASP at 500 eV, 60 atoms of S49 (C2/m), 3 k-points, 360 bands: 254 s on 16 CPU cores (AMD EPYC)
r²SCAN, continued with the band edges' points (for the error bar of HSE06's gap), in VASP at 500 eV, 60 atoms of S49 (C2/m), 5 k-points, 360 bands: 420 s on 16 CPU cores (AMD EPYC)
HSE06, self-consistent from converged r²SCAN orbitals (for the error bar of HSE06's gap), in VASP at 500 eV, 60 atoms of S49 (C2/m), 5 k-points, 320 bands: 8573 s on 16 CPU cores (AMD EPYC)
Rough PBE steps, only to start the orbitals (for the spin–orbit change), in VASP at 500 eV, 60 atoms of S49 (C2/m), 3 k-points, 360 bands: 188 s on 16 CPU cores (Intel(R) Xeon(R) Processor)
r²SCAN, self-consistent (for the spin–orbit change), in VASP at 500 eV, 60 atoms of S49 (C2/m), 3 k-points, 360 bands: 236 s on 16 CPU cores (Intel(R) Xeon(R) Processor)
r²SCAN, continued with the band edges' points (for the spin–orbit change), in VASP at 500 eV, 60 atoms of S49 (C2/m), 5 k-points, 360 bands: 404 s on 16 CPU cores (Intel(R) Xeon(R) Processor)
Rough PBE steps, only to start the orbitals of spinors (for the spin–orbit change; the 2 starts that it took to settle the electrons), in VASP at 500 eV, 60 atoms of S49 (C2/m), 3 k-points, 716 bands: 1440 s on 16 CPU cores (Intel(R) Xeon(R) Processor)
r²SCAN with spin–orbit coupling, self-consistent (for the spin–orbit change; the 2 passes that it took to settle the electrons), in VASP at 500 eV, 60 atoms of S49 (C2/m), 3 k-points, 716 bands: 3988 s on 16 CPU cores (Intel(R) Xeon(R) Processor)
r²SCAN with spin–orbit coupling, continued with the band edges' points (for the spin–orbit change), in VASP at 500 eV, 60 atoms of S49 (C2/m), 5 k-points, 716 bands: 1610 s on 16 CPU cores (Intel(R) Xeon(R) Processor)

Further known sources of error: the limited number of empty bands.
